# A search for the first reaction for F2-2: Zn3Ga8Co

Its self-consistent runs, the preliminary ones and those for corrections included. Energies and band edges depend on the cutoff and k-points, and different programs and functionals share no zero
| Program | Functional | Cutoff (eV) | Cell | Å³/atom | k-points | Energy (eV) | Pressure (GPa) | Largest force (eV/Å) |
| --- | --- | --- | --- | --- | --- | --- | --- | --- |
| VASP | r2scan+rvv10 (spin) | 500 | Ga12Co4 | 15.299 | 6 | −190.38623 |  | 0.0238 |
| VASP | r2scan+rvv10 | 600 | Ga12Co4 | 15.113 | 9 | −190.54508 | 0.069 | 0.0193 |
| VASP | r2scan+rvv10 (spin) | 500 | Ga12Co4 | 15.113 | 18 | −190.37103 |  | 0.0376 |
| VASP | r2scan+rvv10 | 500 | Ga12Co4 | 15.113 | 18 | −190.37111 |  | 0.0372 |
| VASP | r2scan+rvv10 | 600 | Ga12Co4 | 15.113 | 30 | −190.54198 | −0.200 | 0.0331 |
| VASP | r2scan+rvv10 (spin) | 500 | Ga2N2 | 11.370 | 21 | −42.67205 |  | 0.0052 |
| VASP | r2scan+rvv10 | 600 | Ga2N2 | 11.346 | 10 | −42.66970 | 0.031 | 0.0005 |
| VASP | r2scan+rvv10 | 600 | Ga2N2 | 11.346 | 56 | −42.68693 | 0.073 | 0.0016 |
| VASP | r2scan+rvv10 (spin) | 500 | Zn13Co1 | 13.869 | 12 | −125.07083 |  | 0.0993 |
| VASP | r2scan+rvv10 (spin) | 600 | Zn13Co1 | 13.640 | 16 | −124.97328 | 0.050 | 0.0011 |
| VASP | r2scan+rvv10 (spin) | 600 | Zn13Co1 | 13.644 | 16 | −124.97281 | −0.018 | 0.0057 |
| VASP | r2scan+rvv10 (spin) | 500 | Zn13Co1 | 13.640 | 44 | −125.03250 |  | 0.0547 |
| VASP | r2scan+rvv10 | 500 | Zn13Co1 | 13.640 | 44 | −125.03249 |  | 0.0621 |
| VASP | r2scan+rvv10 | 600 | Zn13Co1 | 13.640 | 76 | −125.02738 | −0.020 | 0.0459 |
